# Phonons of RbSnH3 in DFT: Rb9Ca5Sn4H27

Calculated with VASP (r²SCAN+rVV10) and phonopy.

## The displacements

| Run | Atom | Displacement (Å) | Energy above the undisplaced cell (meV) | Restoring force over displacement (eV/Å²) | Electronic steps |
| --- | --- | --- | --- | --- | --- |
| 1 | H 1 | −0.0103 −0.0172 0.0001 | 0.73 | 4.166 | 17 |
| 2 | H 1 | 0.0150 0.0000 −0.0133 | 0.64 | 1.182 | 17 |
| 3 | H 1 | 0.0153 0.0000 0.0129 | 5.66 | 27.465 | 16 |
| 4 | H 7 | −0.0103 −0.0172 0.0001 | 0.85 | 3.284 | 17 |
| 5 | H 7 | 0.0150 0.0000 −0.0133 | 0.91 | 5.657 | 31 |
| 6 | H 7 | 0.0153 0.0000 0.0129 | 0.97 | 5.360 | 20 |
| 7 | H 13 | −0.0103 −0.0172 0.0001 | 1.05 | 4.288 | 19 |
| 8 | H 13 | 0.0150 0.0000 −0.0133 | −0.10 | 1.031 | 22 |
| 9 | H 13 | 0.0153 0.0000 0.0129 | 6.21 | 32.344 | 14 |
| 10 | Rb 37 | −0.0103 −0.0172 0.0001 | 0.45 | 2.002 | 23 |
| 11 | Rb 37 | 0.0150 0.0000 −0.0133 | 0.44 | 2.226 | 16 |
| 12 | Rb 37 | 0.0153 0.0000 0.0129 | 0.24 | 1.139 | 23 |
| 13 | Sn 49 | −0.0103 −0.0172 0.0001 | 1.23 | 6.415 | 22 |
| 14 | Sn 49 | 0.0150 0.0000 −0.0133 | 1.84 | 8.640 | 20 |
| 15 | Sn 49 | 0.0153 0.0000 0.0129 | 1.32 | 7.304 | 21 |
| 16 | H 1 | 0.0103 0.0172 −0.0001 | 1.10 | 4.711 | 5 |
| 17 | H 1 | −0.0150 0.0000 0.0133 | −0.15 | 1.150 | 5 |
| 18 | H 1 | −0.0153 0.0000 −0.0129 | 6.16 | 31.535 | 18 |
| 19 | H 7 | 0.0103 0.0172 −0.0001 | 0.60 | 3.269 | 23 |
| 20 | H 7 | −0.0150 0.0000 0.0133 | 1.23 | 5.384 | 16 |
| 21 | H 7 | −0.0153 0.0000 −0.0129 | 1.16 | 5.178 | 17 |
| 22 | H 13 | 0.0103 0.0172 −0.0001 | 0.64 | 3.739 | 23 |
| 23 | H 13 | −0.0150 0.0000 0.0133 | 0.57 | 1.010 | 30 |
| 24 | H 13 | −0.0153 0.0000 −0.0129 | 5.98 | 28.382 | 20 |
| 25 | Rb 37 | 0.0103 0.0172 −0.0001 | 0.42 | 2.022 | 17 |
| 26 | Rb 37 | −0.0150 0.0000 0.0133 | 0.53 | 2.298 | 31 |
| 27 | Rb 37 | −0.0153 0.0000 −0.0129 | 0.26 | 1.102 | 18 |
| 28 | Sn 49 | 0.0103 0.0172 −0.0001 | 1.52 | 6.619 | 21 |
| 29 | Sn 49 | −0.0150 0.0000 0.0133 | 1.73 | 8.839 | 20 |
| 30 | Sn 49 | −0.0153 0.0000 −0.0129 | 1.69 | 7.517 | 14 |

## The run that the report quotes

```
DAV:   8    -0.614657778014E+03    0.31154E-05   -0.12763E-03  6776   0.142E-01    0.720E-01
DAV:   9    -0.614657696015E+03    0.81999E-04   -0.27185E-04  6008   0.135E-01    0.555E-01
DAV:  10    -0.614657768083E+03   -0.72068E-04   -0.16079E-04  6448   0.166E-01    0.430E-01
DAV:  11    -0.614657679178E+03    0.88905E-04   -0.10521E-04  6008   0.615E-02    0.143E-01
DAV:  12    -0.614657706960E+03   -0.27782E-04   -0.15593E-05  3824   0.104E-01    0.157E-01
DAV:  13    -0.614657703287E+03    0.36735E-05   -0.37948E-06  3224   0.576E-02    0.110E-01
DAV:  14    -0.614657704399E+03   -0.11127E-05   -0.20846E-06  2328   0.241E-02
   1 F= -.61465770E+03 E0= -.61465770E+03  d E =-.179024E-15
```

```
  FREE ENERGIE OF THE ION-ELECTRON SYSTEM (eV)
  ---------------------------------------------------
  free  energy   TOTEN  =      -614.65770440 eV

  energy  without entropy=     -614.65770440  energy(sigma->0) =     -614.65770440
 POSITION                                       TOTAL-FORCE (eV/Angst)
 -----------------------------------------------------------------------------------
      6.63669     -1.18042      3.98899         0.410791     -0.000384      0.490728
      6.63669     -5.90211      3.98899        -0.013611     -0.000478      0.014666
      9.33286     -1.18042     -3.35786        -0.013980     -0.000420      0.014341
      9.33286     -5.90211     -3.35786        -0.013645     -0.000515      0.014727
      3.69579     -1.18042     -3.32210        -0.013816     -0.000396      0.014450
      3.69579     -5.90211     -3.32210        -0.013943     -0.000245      0.014378
     15.03692     -1.18042     -0.94186         0.006808      0.000959     -0.002502
     -1.87430     -5.90211     -0.83458         0.006796      0.001060     -0.000438
      9.39985     -1.18042     -0.90610         0.007307      0.000936     -0.000596
      9.39985     -5.90211     -0.90610         0.006833      0.000867     -0.000468
      3.76277     -1.18042     -0.87034         0.007174      0.000942     -0.000346
      3.76277     -5.90211     -0.87034         0.007193      0.000892     -0.000386
      6.14611     -1.18042      3.43426        -0.419885     -0.000139     -0.492773
      6.13085     -5.90211      3.42132         0.016181      0.000030     -0.007412
      8.82703     -1.18042     -3.92553         0.016432     -0.000091     -0.007220
      8.82703     -5.90211     -3.92553         0.016167     -0.000093     -0.007488
     11.76793     -1.18042      3.38556         0.016325     -0.000111     -0.007257
      3.18996     -5.90211     -3.88977         0.016467     -0.000247     -0.007202
      8.08419     -3.54126      3.81825        -0.015257      0.000156      0.008295
     -0.49378     -8.26295     -3.45708        -0.016289      0.000143      0.007267
      2.44712     -3.54126      3.85401        -0.016154      0.000062      0.007504
      2.44712     -8.26295      3.85401        -0.015187      0.000085      0.008350
      5.14329     -3.54126     -3.49284        -0.016373      0.000119      0.007151
      5.14329     -8.26295     -3.49284        -0.016195      0.000069      0.007461
      7.51138     -3.54126      0.79882        -0.006646     -0.000996      0.000048
      7.51138     -8.26295      0.79882        -0.007111     -0.000994      0.000267
      1.87430     -3.54126      0.83458        -0.006954     -0.001080      0.000467
      1.87430     -8.26295      0.83458        -0.006581     -0.000868      0.000068
     13.14845     -3.54126      0.76306        -0.007089     -0.000884      0.000287
     -3.76277     -8.26295      0.87034        -0.006981     -0.000821      0.000465
      7.57836     -3.54126      3.25058         0.013254      0.000586     -0.014859
      7.57836     -8.26295      3.25058         0.013845      0.000349     -0.014490
      1.94128     -3.54126      3.28634         0.013593      0.000407     -0.014744
      1.94128     -8.26295      3.28634         0.013199      0.000225     -0.014993
      4.63746     -3.54126     -4.06051         0.013882      0.000421     -0.014420
      4.63746     -8.26295     -4.06051         0.013572      0.000504     -0.014643
      5.57641     -3.54126      5.31535         0.001805     -0.002344     -0.000084
      5.57641     -8.26295      5.31535         0.001962     -0.000835     -0.001274
      8.27259     -3.54126     -2.03149         0.002060     -0.000760     -0.001653
      8.27259     -8.26295     -2.03149         0.001905      0.001218     -0.000097
      2.63551     -3.54126     -1.99573         0.001917     -0.000465     -0.001412
      2.63551     -8.26295     -1.99573         0.001971     -0.000454     -0.001708
      8.63863     -1.18042      1.92422        -0.000356      0.000605      0.000414
      8.63863     -5.90211      1.92422        -0.001831      0.000414      0.001558
      3.00156     -1.18042      1.95998        -0.002573      0.000549      0.001103
      3.00156     -5.90211      1.95998        -0.002431      0.000845      0.001325
      5.69774     -1.18042     -5.38687        -0.001660      0.000660      0.001509
      5.69774     -5.90211     -5.38687        -0.002227      0.000623      0.001594
      8.51453     -1.18042      6.34670         0.010506     -0.007959      0.014092
     -0.06344     -5.90211     -0.92863         0.003165     -0.007118      0.008700
     11.21071     -1.18042     -1.00015         0.003316     -0.007581      0.009501
     11.21071     -5.90211     -1.00015         0.003303     -0.008353      0.009003
      5.57363     -1.18042     -0.96439         0.004451     -0.008029      0.006327
      5.57363     -5.90211     -0.96439         0.003658     -0.008370      0.008152
      5.70051     -3.54126      0.89287        -0.003770      0.008036     -0.005735
      5.70051     -8.26295      0.89287        -0.003109      0.008059     -0.009110
      0.06344     -3.54126      0.92863        -0.002992      0.008528     -0.007740
      0.06344     -8.26295      0.92863        -0.003127      0.007766     -0.006883
     11.33759     -3.54126      0.85711        -0.003130      0.007600     -0.009339
      2.75962     -8.26295     -6.41822        -0.002938      0.007316     -0.006925
 -----------------------------------------------------------------------------------
    total drift:                                0.000264     -0.000117      0.000439
```

## Frequencies at the wave vectors that the supercell holds, in THz

These are from before the later check of the soft modes' tests.

(−0.167, 0.333, 0.333): 0.82 1.17 1.53 1.60 1.83 1.95 2.05 2.41 2.52 2.61 3.95 4.05 7.02 7.70 8.06 8.51 10.74 11.27 15.47 16.37 17.79 18.59 18.77 20.04 20.37 20.46 46.03 46.38 121.20 121.52

(0.333, 0.333, 0.333): 1.12 1.30 1.40 1.57 1.95 2.01 2.22 2.33 2.60 2.67 3.81 4.02 7.31 7.81 8.03 8.47 11.20 11.27 15.54 15.95 17.98 18.57 19.13 19.85 20.39 20.46 45.89 46.15 121.20 121.35

(0.500, 0.000, 0.000): 1.36 1.36 1.82 1.85 1.87 1.91 2.36 2.37 2.58 2.59 3.82 3.85 7.60 7.61 8.38 8.39 11.17 11.22 15.66 15.69 18.38 18.39 19.62 19.70 20.42 20.43 45.00 45.01 121.23 121.24

Further known sources of error: the form of the fit or interpolation.
